# A search for hops corrected by DFT for S1: NaCr3Cl8O

Its self-consistent runs
| Program | Functional | Cutoff (eV) | Cell | Å³/atom | k-points | Energy (eV) | Pressure (GPa) | Largest force (eV/Å) |
| --- | --- | --- | --- | --- | --- | --- | --- | --- |
| VASP | r2scan+rvv10 (spin) | 600 | Na4Cr12O4Cl32Li1 | 20.274 | 1 | −512.43193 | 0.737 | 0.3924 |
| VASP | r2scan+rvv10 (spin) | 600 | Na4Cr12O4Cl32Li1 | 20.274 | 1 | −512.49345 | 0.414 | 0.1709 |
| VASP | r2scan+rvv10 (spin) | 600 | Na4Cr12O4Cl32Li1 | 20.274 | 1 | −512.62978 | 0.769 | 0.4575 |
| VASP | r2scan+rvv10 (spin) | 600 | Na4Cr12O4Cl32Li1 | 20.274 | 1 | −512.74077 | 0.450 | 0.2050 |
| VASP | r2scan+rvv10 (spin) | 600 | Na4Cr12O4Cl32Li1 | 20.274 | 1 | −512.77530 | 0.426 | 0.2228 |
| VASP | r2scan+rvv10 (spin) | 600 | Na4Cr12O4Cl32Li1 | 20.274 | 1 | −512.43735 | 0.823 | 0.5143 |
| VASP | r2scan+rvv10 (spin) | 600 | Na4Cr12O4Cl32Li1 | 20.274 | 1 | −512.55534 | 0.536 | 0.1805 |
| VASP | r2scan+rvv10 (spin) | 600 | Na4Cr12O4Cl32Li1 | 20.274 | 1 | −512.37777 | 0.808 | 0.4937 |
| VASP | r2scan+rvv10 (spin) | 600 | Na4Cr12O4Cl32Li1 | 20.274 | 1 | −512.49595 | 0.528 | 0.1702 |
| VASP | r2scan+rvv10 (spin) | 600 | Na4Cr12O4Cl32Li1 | 20.274 | 1 | −512.28341 | 0.922 | 0.4084 |
| VASP | r2scan+rvv10 (spin) | 600 | Na4Cr12O4Cl32Li1 | 20.274 | 1 | −512.38777 | 0.647 | 0.1231 |
| VASP | r2scan+rvv10 (spin) | 600 | Na4Cr12O4Cl32Li1 | 20.274 | 1 | −512.39776 | 0.639 | 0.1346 |
| VASP | r2scan+rvv10 (spin) | 600 | Na4Cr12O4Cl32Li1 | 20.274 | 1 | −512.38049 | 0.787 | 0.4489 |
| VASP | r2scan+rvv10 (spin) | 600 | Na4Cr12O4Cl32Li1 | 20.274 | 1 | −512.49067 | 0.529 | 0.1367 |
| VASP | r2scan+rvv10 (spin) | 600 | Na4Cr12O4Cl32Li1 | 20.274 | 1 | −512.49307 | 0.527 | 0.1643 |
| VASP | r2scan+rvv10 (spin) | 600 | Na4Cr12O4Cl32Li1 | 20.274 | 1 | −512.37041 | 0.795 | 0.5213 |
| VASP | r2scan+rvv10 (spin) | 600 | Na4Cr12O4Cl32Li1 | 20.274 | 1 | −512.48375 | 0.516 | 0.1657 |
| VASP | r2scan+rvv10 (spin) | 600 | Na4Cr12O4Cl32Li1 | 20.274 | 1 | −512.48661 | 0.515 | 0.1529 |
| VASP | r2scan+rvv10 (spin) | 600 | Na4Cr12O4Cl32Li1 | 20.274 | 1 | −512.09904 | 0.819 | 0.4761 |
| VASP | r2scan+rvv10 (spin) | 600 | Na4Cr12O4Cl32Li1 | 20.274 | 1 | −512.21787 | 0.534 | 0.2390 |
| VASP | r2scan+rvv10 (spin) | 600 | Na4Cr12O4Cl32Li1 | 20.274 | 1 | −512.24679 | 0.519 | 0.1751 |
| VASP | r2scan+rvv10 (spin) | 600 | Na4Cr12O4Cl32Li1 | 20.274 | 1 | −512.25474 | 0.525 | 0.2022 |
